# A search under pressure: Ta5Sb4As5Se8N18

DFT here is VASP in r²SCAN+rVV10.

P1 at 20 GPa, as DFT relaxed it:
P1; a 5.994, b 9.250, c 10.606, α 113.2, β 101.8, γ 98.2
Ta 0.479 0.912 0.237
Ta 0.893 0.328 0.099
Ta 0.384 0.525 0.150
Ta 0.167 0.680 0.935
Ta 0.781 0.917 0.030
Sb 0.276 0.978 0.587
Sb 0.972 0.727 0.251
Sb 0.794 0.411 0.567
Sb 0.667 0.470 0.890
As 0.670 0.727 0.473
As 0.098 0.085 0.330
As 0.116 0.574 0.450
As 0.130 0.324 0.813
As 0.227 0.099 0.039
Se 0.718 0.195 0.239
Se 0.387 0.332 0.622
Se 0.765 0.038 0.683
Se 0.088 0.817 0.763
Se 0.803 0.100 0.495
Se 0.381 0.366 0.361
Se 0.534 0.732 0.727
Se 0.488 0.197 0.907
N 0.907 0.081 0.973
N 0.786 0.684 0.645
N 0.263 0.951 0.381
N 0.540 0.753 0.312
N 0.972 0.764 0.457
N 0.827 0.902 0.223
N 0.398 0.741 0.550
N 0.598 0.514 0.345
N 0.182 0.999 0.155
N 0.362 0.521 0.929
N 0.045 0.379 0.979
N 0.245 0.308 0.171
N 0.198 0.702 0.127
N 0.941 0.455 0.771
N 0.718 0.526 0.111
N 0.114 0.547 0.272
N 0.821 0.701 0.929
N 0.452 0.853 0.012
Ta has 6 to 8 Se/N at 1.87–2.79 Å; Sb has 5 or 6 Se/N at 2.01–3.05 Å; As has 3 to 6 Se/N at 1.81–2.77 Å; Se–N contacts of 1.83–1.93 Å; Se–Se contacts of 2.32 Å.

VASP's OSZICAR for P1 at 20 GPa, and the stress from its OUTCAR, to which the script adds a correction for the finite basis (the Pulay stress):
       N       E                     dE             d eps       ncg     rms          rms(c)
DAV:   1    -0.700387644023E+03   -0.70039E+03   -0.13482E+01 15160   0.211E+01    0.780E+01
DAV:   2    -0.700101442971E+03    0.28620E+00   -0.14821E+00 15680   0.126E+01    0.525E+01
DAV:   3    -0.700191026115E+03   -0.89583E-01   -0.12354E+00 15880   0.881E+00    0.347E+00
DAV:   4    -0.700099908533E+03    0.91118E-01   -0.36259E-01 15072   0.658E+00    0.143E+00
DAV:   5    -0.700105238988E+03   -0.53305E-02   -0.72800E-02 15504   0.120E+00    0.415E-01
DAV:   6    -0.700105665570E+03   -0.42658E-03   -0.69444E-03 14928   0.521E-01    0.329E-01
DAV:   7    -0.700105715460E+03   -0.49890E-04   -0.13343E-03 14632   0.201E-01    0.917E-02
DAV:   8    -0.700105718325E+03   -0.28651E-05   -0.17934E-04  9424   0.974E-02    0.907E-02
DAV:   9    -0.700105725310E+03   -0.69844E-05   -0.43457E-05  7704   0.767E-02
   1 F= -.70010573E+03 E0= -.70010573E+03  d E =-.163122E-16
  in kB     197.99610   196.67638   197.18386    -0.00282     0.13327    -0.02286
  external pressure =      197.29 kB  Pullay stress =        0.00 kB

P2 at 20 GPa, as DFT relaxed it:
P1; a 6.056, b 9.163, c 10.588, α 111.7, β 100.8, γ 100.0
Ta 0.485 0.920 0.237
Ta 0.889 0.319 0.095
Ta 0.387 0.550 0.173
Ta 0.162 0.675 0.931
Ta 0.777 0.907 0.021
Sb 0.266 0.968 0.580
Sb 0.966 0.723 0.250
Sb 0.801 0.419 0.567
Sb 0.640 0.477 0.911
As 0.671 0.732 0.479
As 0.100 0.087 0.320
As 0.111 0.565 0.450
As 0.099 0.326 0.813
As 0.219 0.119 0.037
Se 0.709 0.205 0.244
Se 0.447 0.317 0.657
Se 0.753 0.022 0.667
Se 0.077 0.818 0.763
Se 0.826 0.105 0.495
Se 0.381 0.387 0.407
Se 0.518 0.719 0.722
Se 0.471 0.132 0.902
N 0.910 0.080 0.964
N 0.778 0.677 0.648
N 0.268 0.959 0.377
N 0.552 0.770 0.325
N 0.969 0.758 0.452
N 0.830 0.900 0.214
N 0.383 0.736 0.552
N 0.568 0.519 0.353
N 0.191 0.005 0.144
N 0.338 0.506 0.956
N 0.909 0.377 0.934
N 0.228 0.322 0.127
N 0.197 0.708 0.131
N 0.044 0.480 0.747
N 0.704 0.516 0.120
N 0.104 0.542 0.271
N 0.821 0.691 0.928
N 0.456 0.845 0.010
Ta has 4 to 8 Se/N at 1.90–2.80 Å; Sb has 5 to 7 Se/N at 2.00–3.07 Å; As has 3 to 6 Se/N at 1.73–2.69 Å; Se–N contacts of 1.83–1.92 Å; Se–Se contacts of 2.30 Å.

VASP's OSZICAR for P2 at 20 GPa, and the stress from its OUTCAR, to which the script adds a correction for the finite basis (the Pulay stress):
       N       E                     dE             d eps       ncg     rms          rms(c)
DAV:   1    -0.701020093605E+03   -0.70102E+03   -0.14279E+01 42896   0.260E+01    0.738E+01
DAV:   2    -0.700612147423E+03    0.40795E+00   -0.21281E+00 42944   0.160E+01    0.521E+01
DAV:   3    -0.700803607817E+03   -0.19146E+00   -0.22333E+00 43760   0.141E+01    0.752E+00
DAV:   4    -0.700586262379E+03    0.21735E+00   -0.70567E-01 41680   0.990E+00    0.285E+00
DAV:   5    -0.700600133362E+03   -0.13871E-01   -0.17673E-01 42736   0.157E+00    0.680E-01
DAV:   6    -0.700599543248E+03    0.59011E-03   -0.13326E-02 41464   0.883E-01    0.516E-01
DAV:   7    -0.700599821135E+03   -0.27789E-03   -0.44798E-03 41208   0.368E-01    0.252E-01
DAV:   8    -0.700599785541E+03    0.35594E-04   -0.56670E-04 36776   0.163E-01    0.154E-01
DAV:   9    -0.700599801650E+03   -0.16109E-04   -0.16931E-04 32000   0.665E-02    0.401E-02
DAV:  10    -0.700599800108E+03    0.15415E-05   -0.12308E-05 19048   0.533E-02
   1 F= -.70059980E+03 E0= -.70059545E+03  d E =-.870499E-02
  in kB     198.60699   198.61086   198.43096     0.13642    -0.15362     0.26922
  external pressure =      198.55 kB  Pullay stress =        0.00 kB

P3 at 20 GPa, as DFT relaxed it:
P1; a 6.017, b 9.218, c 10.525, α 112.0, β 100.5, γ 99.7
Ta 0.480 0.917 0.231
Ta 0.885 0.323 0.089
Ta 0.387 0.549 0.171
Ta 0.160 0.669 0.928
Ta 0.774 0.901 0.013
Sb 0.268 0.968 0.582
Sb 0.098 0.111 0.333
Sb 0.968 0.730 0.251
Sb 0.807 0.417 0.567
As 0.670 0.735 0.479
As 0.105 0.571 0.450
As 0.654 0.490 0.924
As 0.110 0.329 0.810
As 0.214 0.120 0.033
Se 0.696 0.204 0.238
Se 0.475 0.325 0.677
Se 0.757 0.020 0.677
Se 0.071 0.816 0.766
Se 0.807 0.102 0.500
Se 0.389 0.398 0.413
Se 0.517 0.712 0.721
Se 0.468 0.131 0.898
N 0.903 0.085 0.963
N 0.777 0.674 0.647
N 0.266 0.950 0.377
N 0.553 0.768 0.322
N 0.970 0.762 0.455
N 0.820 0.897 0.208
N 0.382 0.738 0.554
N 0.574 0.523 0.353
N 0.185 0.004 0.137
N 0.355 0.506 0.953
N 0.915 0.396 0.936
N 0.225 0.322 0.128
N 0.199 0.709 0.130
N 0.062 0.480 0.741
N 0.706 0.520 0.114
N 0.098 0.544 0.269
N 0.810 0.679 0.926
N 0.452 0.840 0.004
Ta has 5 to 8 Se/N at 1.90–2.87 Å; Sb has 5 to 7 Se/N at 1.98–3.08 Å; As has 3 to 6 Se/N at 1.74–2.56 Å; Se–N contacts of 1.83–1.92 Å; Se–Se contacts of 2.30 Å.

VASP's OSZICAR for P3 at 20 GPa, and the stress from its OUTCAR, to which the script adds a correction for the finite basis (the Pulay stress):
       N       E                     dE             d eps       ncg     rms          rms(c)
DAV:   1    -0.700230877810E+03   -0.70023E+03   -0.13438E+01 15232   0.222E+01    0.716E+01
DAV:   2    -0.700015292646E+03    0.21559E+00   -0.15372E+00 15496   0.128E+01    0.515E+01
DAV:   3    -0.700141556193E+03   -0.12626E+00   -0.14993E+00 16016   0.122E+01    0.109E+01
DAV:   4    -0.699993994896E+03    0.14756E+00   -0.46072E-01 15304   0.793E+00    0.265E+00
DAV:   5    -0.700002650428E+03   -0.86555E-02   -0.12609E-01 15952   0.144E+00    0.856E-01
DAV:   6    -0.700001848300E+03    0.80213E-03   -0.10781E-02 14912   0.876E-01    0.414E-01
DAV:   7    -0.700001955782E+03   -0.10748E-03   -0.36001E-03 15640   0.296E-01    0.158E-01
DAV:   8    -0.700001868804E+03    0.86978E-04   -0.61482E-04 12848   0.134E-01    0.775E-02
DAV:   9    -0.700001890339E+03   -0.21535E-04   -0.22763E-04 11880   0.678E-02    0.870E-02
DAV:  10    -0.700001885450E+03    0.48891E-05   -0.11966E-05  6928   0.448E-02
   1 F= -.70000189E+03 E0= -.70000156E+03  d E =-.654359E-03
  in kB     196.79529   196.93306   196.76906    -0.12089     0.09969    -0.29973
  external pressure =      196.83 kB  Pullay stress =        0.00 kB

As2Se3 at 20 GPa, as DFT relaxed it:
C2/m; a 12.208, b 3.551, c 8.430, α 90.0, β 96.5, γ 90.0
As 4i 0.893 0.500 0.041
As 4i 0.807 0.000 0.362
Se 4i 0.981 0.000 0.220
Se 4i 0.718 0.500 0.158
Se 4i 0.614 0.000 0.451
As has 5 or 6 Se at 2.46–2.70 Å.

VASP's OSZICAR for As2Se3 at 20 GPa, and the stress from its OUTCAR, to which the script adds a correction for the finite basis (the Pulay stress):
       N       E                     dE             d eps       ncg     rms          rms(c)
DAV:   1    -0.140862656481E+03   -0.14086E+03   -0.26248E+00 17124   0.100E+01    0.154E+00
DAV:   2    -0.140787973230E+03    0.74683E-01   -0.21041E-01 18052   0.286E+00    0.607E-01
DAV:   3    -0.140789002431E+03   -0.10292E-02   -0.48172E-02 16885   0.115E+00    0.249E-01
DAV:   4    -0.140789388088E+03   -0.38566E-03   -0.59040E-03 19393   0.525E-01    0.139E-01
DAV:   5    -0.140789505581E+03   -0.11749E-03   -0.94404E-04 17543   0.227E-01    0.316E-02
DAV:   6    -0.140789504661E+03    0.92070E-06   -0.14139E-04 17325   0.110E-01    0.141E-02
DAV:   7    -0.140789491413E+03    0.13248E-04   -0.17501E-05 16553   0.576E-02    0.380E-03
DAV:   8    -0.140789488591E+03    0.28225E-05   -0.54909E-06 12402   0.189E-02
   1 F= -.14078949E+03 E0= -.14078839E+03  d E =-.219394E-02
  in kB     196.30490   201.90251   201.13341    -0.00000    -0.00000     1.90766
  external pressure =      199.78 kB  Pullay stress =        0.00 kB

As at 20 GPa, as DFT relaxed it:
R-3m; a 3.612, b 3.612, c 9.034, α 90.0, β 90.0, γ 120.0
As 6c 0.000 0.000 0.761
As has 6 neighbours at 2.46–2.69 Å.

VASP's OSZICAR for As at 20 GPa, and the stress from its OUTCAR, to which the script adds a correction for the finite basis (the Pulay stress):
       N       E                     dE             d eps       ncg     rms          rms(c)
DAV:   1    -0.281634203760E+02   -0.28163E+02   -0.87062E-01 52004   0.869E+00    0.703E-01
DAV:   2    -0.281605920851E+02    0.28283E-02   -0.12561E-02 60540   0.157E+00    0.405E-01
DAV:   3    -0.281595693746E+02    0.10227E-02   -0.36255E-03 66932   0.101E+00    0.496E-02
DAV:   4    -0.281595182618E+02    0.51113E-04   -0.26909E-04 60268   0.256E-01    0.286E-02
DAV:   5    -0.281594972623E+02    0.20999E-04   -0.35787E-05 62668   0.134E-01    0.616E-03
DAV:   6    -0.281594959508E+02    0.13116E-05   -0.38518E-06 53744   0.239E-02    0.194E-03
DAV:   7    -0.281594950426E+02    0.90821E-06   -0.10651E-07 31340   0.438E-03    0.252E-04
DAV:   8    -0.281594951920E+02   -0.14945E-06   -0.28860E-08 26536   0.176E-03
   1 F= -.28159495E+02 E0= -.28158589E+02  d E =-.181200E-02
  in kB     199.23436   199.23436   199.23915    -0.00000     0.00000    -0.00000
  external pressure =      199.24 kB  Pullay stress =        0.00 kB

Sb2Se3 at 20 GPa, as DFT relaxed it:
C2/m; a 13.385, b 3.743, c 8.188, α 90.0, β 93.1, γ 90.0
Sb 4i 0.980 0.000 0.698
Sb 4i 0.724 0.500 0.721
Se 4i 0.830 0.000 0.890
Se 4i 0.930 0.500 0.125
Se 4i 0.638 0.000 0.492
Sb has 5 or 7 Se at 2.60–3.11 Å.

VASP's OSZICAR for Sb2Se3 at 20 GPa, and the stress from its OUTCAR, to which the script adds a correction for the finite basis (the Pulay stress):
       N       E                     dE             d eps       ncg     rms          rms(c)
DAV:   1    -0.185748176850E+03   -0.18575E+03   -0.26749E+00 19412   0.180E+01    0.123E+00
DAV:   2    -0.185743939638E+03    0.42372E-02   -0.22642E-01 20868   0.786E+00    0.812E-01
DAV:   3    -0.185750483411E+03   -0.65438E-02   -0.61275E-02 22540   0.265E+00    0.471E-01
DAV:   4    -0.185751940976E+03   -0.14576E-02   -0.89520E-03 21084   0.148E+00    0.267E-01
DAV:   5    -0.185752389269E+03   -0.44829E-03   -0.21401E-03 20700   0.770E-01    0.350E-02
DAV:   6    -0.185752367846E+03    0.21423E-04   -0.23534E-04 19260   0.305E-01    0.252E-02
DAV:   7    -0.185752349584E+03    0.18262E-04   -0.32909E-05 13876   0.121E-01    0.719E-03
DAV:   8    -0.185752352572E+03   -0.29881E-05   -0.40393E-06  9972   0.547E-02
   1 F= -.18575235E+03 E0= -.18575100E+03  d E =-.270399E-02
  in kB     199.43354   200.37157   197.18852     0.00000     0.00000     0.78090
  external pressure =      199.00 kB  Pullay stress =        0.00 kB

Ta2N3 at 20 GPa, as DFT relaxed it:
Pnma; a 8.071, b 2.931, c 7.955, α 90.0, β 90.0, γ 90.0
Ta 4c 0.521 0.750 0.187
Ta 4c 0.694 0.750 0.505
N 4c 0.954 0.750 0.876
N 4c 0.621 0.750 0.950
N 4c 0.779 0.750 0.203
Ta has 7 or 8 N at 2.05–2.49 Å.

VASP's OSZICAR for Ta2N3 at 20 GPa, and the stress from its OUTCAR, to which the script adds a correction for the finite basis (the Pulay stress):
       N       E                     dE             d eps       ncg     rms          rms(c)
DAV:   1    -0.539395169898E+03   -0.53940E+03   -0.86727E+00 14876   0.173E+01    0.102E+02
DAV:   2    -0.539391949601E+03    0.32203E-02   -0.22633E-01 18856   0.297E+00    0.671E+01
DAV:   3    -0.539392345156E+03   -0.39556E-03   -0.63229E-02 14374   0.137E+00    0.485E+00
DAV:   4    -0.539390498665E+03    0.18465E-02   -0.27716E-03 17528   0.359E-01    0.599E-01
DAV:   5    -0.539390226854E+03    0.27181E-03   -0.13090E-03 14534   0.161E-01    0.583E-02
DAV:   6    -0.539390215819E+03    0.11035E-04   -0.12091E-04 17624   0.773E-02    0.489E-02
DAV:   7    -0.539390218080E+03   -0.22606E-05   -0.82407E-06 10513   0.169E-02
   1 F= -.53939022E+03 E0= -.53937925E+03  d E =-.219266E-01
  in kB     195.31853   198.43638   197.17672     0.00000     0.00000     0.00000
  external pressure =      196.98 kB  Pullay stress =        0.00 kB

N at 20 GPa, as DFT relaxed it:
R-3c; a 7.389, b 7.389, c 10.402, α 90.0, β 90.0, γ 120.0
N 36f 0.129 0.730 0.952
N 12c 0.333 0.667 0.114
N–N contacts of 1.09 Å.

VASP's OSZICAR for N at 20 GPa, and the stress from its OUTCAR, to which the script adds a correction for the finite basis (the Pulay stress):
       N       E                     dE             d eps       ncg     rms          rms(c)
DAV:   1    -0.139744900016E+03   -0.13974E+03   -0.28811E+00  4816   0.220E+01    0.123E+00
DAV:   2    -0.139743370988E+03    0.15290E-02   -0.98602E-02  5136   0.201E+00    0.672E-01
DAV:   3    -0.139743003869E+03    0.36712E-03   -0.90805E-03  6016   0.755E-01    0.157E-01
DAV:   4    -0.139743133239E+03   -0.12937E-03   -0.15048E-04  5800   0.101E-01    0.405E-02
DAV:   5    -0.139743139226E+03   -0.59868E-05   -0.55547E-05  5472   0.444E-02    0.595E-03
DAV:   6    -0.139743139476E+03   -0.24932E-06   -0.13621E-06  2432   0.134E-02
   1 F= -.13974314E+03 E0= -.13974314E+03  d E =-.581991E-12
  in kB     195.98577   195.98577   197.46870     0.00000     0.00000     0.00000
  external pressure =      196.48 kB  Pullay stress =        0.00 kB
